# Searches of neighbouring compositions: Na2Li3In2Cu3Ag2Sn4S2O12

DFT here is VASP in r²SCAN+rVV10. “The potential” is a learned interatomic potential.

NaLi2InCuAgSn2SO6, as DFT relaxed it:
P1; a 5.994, b 6.318, c 12.407, α 103.8, β 96.3, γ 90.6
Na 0.051 0.625 0.955
Na 0.075 0.157 0.997
Li 0.775 0.014 0.714
Li 0.066 0.944 0.565
Li 0.774 0.508 0.706
Li 0.072 0.445 0.572
In 0.565 0.144 0.980
In 0.570 0.634 0.969
Cu 0.884 0.915 0.163
Cu 0.293 0.059 0.283
Ag 0.749 0.550 0.222
Ag 0.262 0.582 0.261
Sn 0.297 0.285 0.761
Sn 0.529 0.152 0.483
Sn 0.297 0.788 0.762
Sn 0.529 0.654 0.484
S 0.452 0.249 0.181
S 0.003 0.875 0.323
O 0.075 0.030 0.753
O 0.325 0.865 0.938
O 0.796 0.408 0.008
O 0.532 0.052 0.791
O 0.280 0.207 0.591
O 0.720 0.942 0.558
O 0.075 0.531 0.752
O 0.318 0.373 0.935
O 0.804 0.906 0.013
O 0.535 0.552 0.786
O 0.277 0.706 0.591
O 0.730 0.434 0.552
Na has 5 S/O at 2.26–2.98 Å; Li has 3 to 5 S/O at 1.81–2.92 Å; In has 5 or 6 S/O at 2.08–2.59 Å; Cu has 2 S/O at 1.86–2.24 Å; Ag has 2 S at 2.45–2.53 Å; Sn has 3 or 6 O at 2.04–2.14 Å.

The relaxation of NaLi2InCuAgSn2SO6 on the coarser k-mesh, printed by the script:
step   energy/eV  volume/Å³  force/(eV/Å)  pressure/GPa  cycles
   1  -352.32074    453.874        0.3608         0.897      13
   2  -352.28935    444.846        0.3941         2.113      18
   3  -352.38302    453.087        0.0426         0.095      16
   4   -352.3849    453.079        0.0393         0.002      17

VASP's OSZICAR for NaLi2InCuAgSn2SO6, on the final 4×4×2 k-mesh:
       N       E                     dE             d eps       ncg     rms          rms(c)
DAV:   1    -0.352529871888E+03   -0.35253E+03   -0.60303E+00 11336   0.284E+01    0.685E+00
DAV:   2    -0.352473135122E+03    0.56737E-01   -0.28892E+00 11416   0.264E+01    0.444E+00
DAV:   3    -0.352388003063E+03    0.85132E-01   -0.76083E-01 11832   0.979E+00    0.241E+00
DAV:   4    -0.352403703479E+03   -0.15700E-01   -0.23352E-01 12288   0.433E+00    0.207E+00
DAV:   5    -0.352412298381E+03   -0.85949E-02   -0.93446E-02 12336   0.266E+00    0.114E+00
DAV:   6    -0.352414056854E+03   -0.17585E-02   -0.39712E-02 12088   0.217E+00    0.569E-01
DAV:   7    -0.352413513133E+03    0.54372E-03   -0.13627E-02 11408   0.140E+00    0.250E-01
DAV:   8    -0.352414151782E+03   -0.63865E-03   -0.78029E-03 12064   0.501E-01    0.244E-01
DAV:   9    -0.352414246960E+03   -0.95178E-04   -0.98075E-04 10664   0.190E-01    0.236E-01
DAV:  10    -0.352414280011E+03   -0.33051E-04   -0.19104E-04  8152   0.807E-02    0.260E-01
DAV:  11    -0.352414273151E+03    0.68591E-05   -0.46401E-04  8344   0.283E-01    0.242E-01
DAV:  12    -0.352414344610E+03   -0.71458E-04   -0.32175E-04  9480   0.144E-01    0.321E-01
DAV:  13    -0.352414329176E+03    0.15434E-04   -0.77872E-05  7400   0.790E-02    0.311E-01
DAV:  14    -0.352414329226E+03   -0.49778E-07   -0.13006E-05  5472   0.509E-02
   1 F= -.35241433E+03 E0= -.35241433E+03  d E =-.144843E-28

The lowest states of the two searches for NaLiInCu2AgSn2SO6, in the potential:
group  atoms  Å³/atom  meV/atom
P1        60    14.26       0.0
P1        60    14.21       3.9
P1        60    14.22       6.2
P1        60    14.53       6.3
P1        60    14.14       8.3
P1        60    14.73       9.4
P1        30    13.51      18.0
P1        30    13.42      18.8
P1        30    13.45      20.4
P1        30    13.50      21.7
P1        30    13.50      21.8
P1        15    13.49      21.8

The lowest of them:
P1; a 7.996, b 11.216, c 11.733, α 62.3, β 89.5, γ 69.2
Na 0.729 0.080 0.812
Na 0.470 0.564 0.742
Na 0.246 0.013 0.253
Na 0.777 0.623 0.784
Li 0.698 0.573 0.183
Li 0.912 0.201 0.327
Li 0.370 0.624 0.263
Li 0.217 0.542 0.873
In 0.984 0.552 0.338
In 0.740 0.022 0.263
In 0.593 0.198 0.457
In 0.195 0.120 0.787
Cu 0.953 0.311 0.541
Cu 0.921 0.872 0.663
Cu 0.078 0.729 0.423
Cu 0.714 0.405 0.650
Cu 0.604 0.718 0.410
Cu 0.302 0.159 0.415
Cu 0.769 0.834 0.495
Cu 0.402 0.395 0.664
Ag 0.206 0.923 0.570
Ag 0.271 0.297 0.542
Ag 0.501 0.986 0.652
Ag 0.041 0.441 0.660
Sn 0.049 0.890 0.089
Sn 0.889 0.238 0.978
Sn 0.063 0.384 0.103
Sn 0.883 0.732 0.974
Sn 0.558 0.881 0.091
Sn 0.391 0.222 0.987
Sn 0.553 0.396 0.093
Sn 0.376 0.734 0.973
S 0.918 0.113 0.560
S 0.058 0.693 0.619
S 0.536 0.427 0.497
S 0.510 0.794 0.547
O 0.110 0.709 0.271
O 0.771 0.883 0.790
O 0.956 0.541 0.162
O 0.130 0.248 0.015
O 0.804 0.887 0.042
O 0.996 0.571 0.930
O 0.123 0.212 0.280
O 0.796 0.409 0.795
O 0.975 0.035 0.156
O 0.114 0.766 0.996
O 0.815 0.376 0.062
O 0.990 0.088 0.912
O 0.688 0.692 0.269
O 0.308 0.915 0.800
O 0.485 0.543 0.156
O 0.639 0.235 0.027
O 0.327 0.836 0.102
O 0.431 0.584 0.915
O 0.670 0.228 0.277
O 0.330 0.398 0.814
O 0.498 0.025 0.160
O 0.623 0.744 0.010
O 0.330 0.350 0.083
O 0.430 0.078 0.917
Na has 4 S/O at 2.15–3.03 Å; Li has 3 or 4 S/O at 1.80–2.56 Å; In has 3 or 4 S/O at 2.08–2.70 Å; Cu has 1 to 3 S/O at 1.85–2.38 Å; Ag has 1 to 3 S/O at 2.27–2.91 Å; Sn has 6 O at 1.96–2.24 Å; Cu–Cu contacts of 2.49 Å; Cu–Ag contacts of 2.49–2.63 Å; In–Cu contacts of 2.50 Å.

The lowest states of the two searches for NaLi2InCuAgSn2SO6, in the potential:
group  atoms  Å³/atom  meV/atom
P1        30    15.13       0.0
P1        30    15.00       2.3
P1        30    13.26       2.8
P1        30    13.15       4.2
Cm        30    13.06       4.7
P1        30    13.21       6.0
P1        60    14.17      41.2
P1        30    14.18      41.4
P1        60    14.33      46.3
P1        60    14.24      48.1
P1        60    14.25      48.1
P1        30    14.22      48.3

The lowest of them:
P1; a 6.009, b 6.284, c 12.451, α 103.5, β 96.4, γ 90.8
Na 0.055 0.628 0.958
Na 0.070 0.154 0.991
Li 0.774 0.019 0.714
Li 0.065 0.947 0.566
Li 0.776 0.513 0.707
Li 0.071 0.449 0.574
In 0.563 0.145 0.980
In 0.572 0.632 0.963
Cu 0.882 0.912 0.163
Cu 0.298 0.053 0.283
Ag 0.757 0.535 0.229
Ag 0.267 0.570 0.263
Sn 0.296 0.286 0.761
Sn 0.527 0.158 0.485
Sn 0.297 0.790 0.761
Sn 0.527 0.660 0.486
S 0.458 0.245 0.180
S 0.006 0.859 0.321
O 0.076 0.031 0.753
O 0.327 0.864 0.935
O 0.793 0.407 0.004
O 0.530 0.054 0.791
O 0.279 0.210 0.592
O 0.716 0.947 0.560
O 0.076 0.532 0.752
O 0.320 0.374 0.933
O 0.799 0.907 0.012
O 0.532 0.553 0.783
O 0.277 0.709 0.592
O 0.725 0.441 0.554
Na has 5 S/O at 2.26–3.07 Å; Li has 3 or 4 O at 1.82–2.26 Å; In has 5 or 6 S/O at 2.06–2.57 Å; Cu has 2 S/O at 1.88–2.28 Å; Ag has 2 S at 2.43–2.48 Å; Sn has 3 or 6 O at 2.03–2.13 Å.

The lowest states of the two searches for NaLi2InCu2Ag2Sn2SO7, in the potential:
group  atoms  Å³/atom  meV/atom
P1        36    13.51       0.0
P1        36    13.95       3.4
P1        18    13.65       4.1
P1        36    13.46       5.0
P1        36    14.54       7.5
P1        36    14.55       8.4
P1        36    14.51      13.8
P1        36    14.32      14.8
P1        36    14.35      15.7
P1        18    14.07      17.0
P1        18    13.57      17.5
P1        18    14.08      17.6

The lowest of them:
P1; a 6.604, b 8.492, c 9.105, α 73.3, β 84.0, γ 88.7
Na 0.352 0.617 0.622
Na 0.850 0.139 0.582
Li 0.288 0.696 0.251
Li 0.661 0.779 0.307
Li 0.815 0.209 0.243
Li 0.138 0.299 0.308
In 0.038 0.918 0.385
In 0.392 0.108 0.115
Cu 0.060 0.410 0.840
Cu 0.146 0.863 0.776
Cu 0.954 0.737 0.065
Cu 0.234 0.247 0.651
Ag 0.660 0.298 0.850
Ag 0.455 0.010 0.862
Ag 0.765 0.650 0.770
Ag 0.023 0.072 0.970
Sn 0.518 0.509 0.021
Sn 0.454 0.006 0.489
Sn 0.551 0.422 0.381
Sn 0.955 0.531 0.470
S 0.832 0.904 0.857
S 0.149 0.520 0.010
O 0.250 0.475 0.406
O 0.026 0.698 0.577
O 0.555 0.621 0.182
O 0.514 0.292 0.214
O 0.169 0.088 0.482
O 0.384 0.896 0.320
O 0.420 0.843 0.695
O 0.737 0.004 0.401
O 0.507 0.210 0.565
O 0.080 0.130 0.182
O 0.982 0.734 0.276
O 0.646 0.574 0.496
O 0.856 0.367 0.362
O 0.969 0.340 0.679
Na has 3 or 6 S/O at 2.23–2.71 Å; Li has 4 or 5 S/O at 1.94–2.81 Å; In has 3 or 6 O at 2.10–2.32 Å; Cu has 2 or 3 S/O at 1.88–2.37 Å; Ag has 1 or 2 S/O at 2.20–2.63 Å; Sn has 3 to 6 S/O at 1.96–2.44 Å; In–Ag contacts of 2.66 Å; Ag–Sn contacts of 2.66 Å.

The lowest states of the two searches for NaLi2In2Cu2AgSn2SO7, in the potential:
group  atoms  Å³/atom  meV/atom
P1        36    13.99       0.0
P1        36    14.68       0.5
P1        36    14.72       5.0
P1        36    14.75       6.3
P1        36    14.50       6.7
P1        36    14.93       6.9
P1        36    14.88       7.0
P1        36    14.53       7.6
P1        36    14.54       8.2
P1        36    14.46       9.0
P1        36    14.48      11.6
P1        36    13.91      13.1

The lowest of them:
P1; a 5.355, b 9.898, c 10.917, α 114.4, β 101.7, γ 96.2
Na 0.214 0.596 0.660
Na 0.214 0.523 0.169
Li 0.957 0.835 0.680
Li 0.426 0.919 0.830
Li 0.958 0.792 0.154
Li 0.382 0.948 0.339
In 0.367 0.796 0.520
In 0.982 0.081 0.589
In 0.351 0.770 0.010
In 0.660 0.476 0.978
Cu 0.256 0.358 0.728
Cu 0.726 0.306 0.672
Cu 0.683 0.282 0.171
Cu 0.456 0.186 0.818
Ag 0.960 0.248 0.368
Ag 0.968 0.255 0.865
Sn 0.698 0.466 0.448
Sn 0.000 0.070 0.116
Sn 0.775 0.695 0.826
Sn 0.777 0.692 0.328
S 0.323 0.201 0.506
S 0.281 0.180 0.013
O 0.126 0.800 0.839
O 0.679 0.892 0.455
O 0.771 0.504 0.652
O 0.982 0.659 0.499
O 0.592 0.777 0.695
O 0.247 0.975 0.672
O 0.473 0.589 0.381
O 0.122 0.799 0.337
O 0.702 0.884 0.984
O 0.804 0.486 0.183
O 0.970 0.632 0.977
O 0.574 0.690 0.143
O 0.234 0.943 0.164
O 0.447 0.579 0.845
Na has 3 or 5 O at 2.23–2.54 Å; Li has 4 S/O at 1.90–2.52 Å; In has 3 to 6 S/O at 2.10–2.58 Å; Cu has 2 S/O at 2.00–2.52 Å; Ag has 1 S at 2.41–2.47 Å; Sn has 3 or 6 S/O at 1.99–2.46 Å; In–Cu contacts of 2.60 Å; Cu–Ag contacts of 2.52 Å; Ag–Sn contacts of 2.64–2.66 Å.

The lowest states of the two searches for Na2Li2InCu2AgSn2SO7, in the potential:
group  atoms  Å³/atom  meV/atom
P1        54    13.31       0.0
P1        54    13.40       1.5
P1        18    13.79       3.2
P1        54    13.36       4.5
P1        54    13.42       4.6
P1        54    13.09       5.3
P1        54    12.95       5.7
P1        36    13.78       6.0
P1        18    13.88       8.0
P1        18    13.64      16.1
P1        18    14.11      16.1
P1        36    14.12      18.1

The lowest of them:
P1; a 6.244, b 9.510, c 13.252, α 107.5, β 93.2, γ 104.7
Na 0.118 0.837 0.323
Na 0.136 0.158 0.280
Na 0.363 0.261 0.773
Na 0.080 0.542 0.441
Na 0.378 0.600 0.778
Na 0.148 0.470 0.196
Li 0.322 0.976 0.566
Li 0.521 0.223 0.611
Li 0.194 0.276 0.522
Li 0.522 0.509 0.613
Li 0.590 0.543 0.202
Li 0.377 0.683 0.585
In 0.497 0.941 0.766
In 0.556 0.857 0.173
In 0.592 0.207 0.170
Cu 0.595 0.271 0.990
Cu 0.215 0.064 0.889
Cu 0.982 0.356 0.896
Cu 0.721 0.742 0.010
Cu 0.035 0.788 0.897
Cu 0.739 0.505 0.857
Ag 0.893 0.140 0.023
Ag 0.284 0.624 0.002
Ag 0.471 0.933 0.977
Sn 0.629 0.132 0.395
Sn 0.917 0.112 0.646
Sn 0.605 0.462 0.394
Sn 0.933 0.454 0.652
Sn 0.627 0.795 0.397
Sn 0.919 0.789 0.657
S 0.050 0.936 0.057
S 0.257 0.319 0.995
S 0.835 0.523 0.021
O 0.991 0.012 0.759
O 0.211 0.145 0.597
O 0.451 0.953 0.438
O 0.609 0.097 0.686
O 0.436 0.045 0.247
O 0.826 0.885 0.542
O 0.803 0.965 0.324
O 0.038 0.344 0.750
O 0.215 0.484 0.591
O 0.438 0.283 0.442
O 0.631 0.430 0.710
O 0.425 0.366 0.245
O 0.819 0.228 0.541
O 0.807 0.306 0.335
O 0.031 0.675 0.756
O 0.230 0.826 0.626
O 0.438 0.621 0.442
O 0.612 0.747 0.699
O 0.428 0.697 0.248
O 0.800 0.555 0.547
O 0.808 0.632 0.340
Na has 4 to 6 S/O at 2.17–3.19 Å; Li has 3 or 4 O at 1.80–2.14 Å; In has 3 O at 2.07–2.29 Å; Cu has 2 or 3 S/O at 1.85–2.40 Å; Ag has 1 or 2 S at 2.51–2.90 Å; Sn has 6 O at 1.96–2.22 Å; Cu–Ag contacts of 2.58 Å; Cu–Cu contacts of 2.45 Å; In–Cu contacts of 2.53 Å.

The lowest states of the two searches for Na2Li2In2Cu2Ag2Sn4S2O11, in the potential:
group  atoms  Å³/atom  meV/atom
P1        27    14.06       0.0
P1        27    14.45       4.5
P1        27    14.51       7.4
P1        27    14.59       7.6
P1        27    14.45       8.0
P1        27    14.52       9.5
P1        54    15.76      26.1
P1        54    15.53      27.8
P1        54    15.51      30.8
P1        54    15.06      31.1
P1        54    15.31      33.3
P1        54    15.62      34.0

The lowest of them:
P1; a 6.532, b 7.015, c 8.626, α 87.9, β 85.5, γ 74.6
Na 0.642 0.262 0.947
Na 0.094 0.306 0.966
Li 0.166 0.203 0.630
Li 0.937 0.970 0.720
In 0.884 0.727 0.070
In 0.312 0.543 0.699
Cu 0.125 0.538 0.330
Cu 0.412 0.993 0.186
Ag 0.086 0.968 0.380
Ag 0.402 0.623 0.123
Sn 0.579 0.820 0.430
Sn 0.454 0.928 0.808
Sn 0.772 0.310 0.335
Sn 0.827 0.529 0.698
S 0.410 0.302 0.257
S 0.161 0.936 0.034
O 0.014 0.614 0.850
O 0.799 0.461 0.132
O 0.710 0.847 0.638
O 0.540 0.606 0.832
O 0.264 0.871 0.643
O 0.879 0.765 0.313
O 0.377 0.224 0.773
O 0.633 0.941 0.987
O 0.629 0.526 0.509
O 0.098 0.481 0.558
O 0.898 0.245 0.752
Na has 5 or 6 S/O at 2.26–2.95 Å; Li has 3 or 4 O at 1.90–2.24 Å; In has 5 S/O at 2.06–2.61 Å; Cu has 3 S/O at 1.95–2.30 Å; Ag has 2 or 3 S/O at 2.32–2.99 Å; Sn has 3 or 6 S/O at 1.97–2.61 Å; Cu–Ag contacts of 2.61 Å; Cu–Sn contacts of 2.56 Å.
